# The study of a defect in HSE06 for S420: KV12Ag2Au9O36

Its self-consistent runs, the preliminary ones and those for corrections included. Energies and band edges depend on the program, functional, cutoff and k-points. A gap that is reported also takes in k-points off these meshes. Identical rows are listed once. VASP's pressures are less well converged than its energies
| Program | Functional | Cutoff (eV) | Cell | Å³/atom | k-points | Energy (eV) | Band edges on its mesh (eV) | Pressure (GPa) | Largest force (eV/Å) |
| --- | --- | --- | --- | --- | --- | --- | --- | --- | --- |
| Our DFT code | r2scan+rvv10 | 500 | K1Ag2Au9V12O36 | 15.274 | 7 | −190657.41777 | 6.7912 8.1289 | −0.144 | 0.0897 |
| Our DFT code | r2scan+rvv10 | 500 | K1Ag2Au9V12O36 | 15.270 | 7 | −190657.42128 | 6.8058 8.1395 | −0.001 | 0.0053 |
| Our DFT code | r2scan+rvv10 | 500 | K1Ag2Au9V12O36 | 15.270 | 31 | −190657.42114 | 6.8105 8.1435 | −0.001 | 0.0052 |
| Our DFT code | r2scan (the frozen core as stored) | 500 | K1Ag2Au9V12O36 | 15.270 | 7 | −190710.32344 | 6.7979 8.1586 | 1.088 | 0.0673 |
| Our DFT code | r2scan (the frozen core as stored) | 500 | K1Ag2Au9V12O36 | 15.270 | 31 | −190710.32344 | 6.8290 8.1594 | 1.088 | 0.0673 |
| Our DFT code | r2scan (the frozen core as stored) | 500 | K1Ag2Au9V12O36 | 15.270 | 31 | −190710.32344 | 6.8290 8.1594 |  |  |
| Our DFT code | hse06 (the frozen core as stored) | 500 | K1Ag2Au9V12O36 | 15.270 | 4 | −190457.02516 | 6.4667 8.5948 |  |  |
| Our DFT code | r2scan (the frozen core as stored) | 500 | K1Ag2Au9V12O36 | 15.270 | 14 | −190710.32349 | 6.8246 8.1556 | 1.088 | 0.0673 |
| VASP | r2scan | 420 | K1Ag2Au9V12O36 | 15.270 | 14 | −994.64914 |  | 0.872 | 0.8522 |
| VASP | r2scan+rvv10 | 420 | K1Ag2Au9V12O36 | 15.270 | 14 | −979.75624 |  | −0.162 | 0.9087 |
| Our DFT code | r2scan | 500 | K1Ag2Au9V12O36 | 15.270 | 7 | −190710.29248 | 6.7994 8.1616 | 1.126 | 0.0602 |
| Our DFT code | r2scan | 500 | K1Ag2Au9V12O36 | 15.270 | 31 | −190710.29249 | 6.8306 8.1625 | 1.126 | 0.0602 |
| Our DFT code | r2scan | 500 | K1Ag2Au9V12O36 | 15.270 | 7 | −190710.29248 | 6.7994 8.1616 |  |  |
| Our DFT code | r2scan | 500 | K1Ag2Au9V12O36 | 15.270 | 20 | −190710.29243 | 6.8424 8.1587 |  |  |

Its other runs
| Program | Run | Functional | Cutoff or basis | Atoms | k-mesh | Charge | Energy (eV) | Levels round the gap (eV) |
| --- | --- | --- | --- | --- | --- | --- | --- | --- |
| VASP | supercell | pbesol | 300 eV | 120 | one point |  | −883.37227 | 1.863 1.935 3.061 3.074 |
| VASP | supercell | pbesol | 300 eV | 119 | one point | -1 | −877.86381 | 1.755 1.798 2.942 2.996 |
| VASP | supercell | pbesol | 300 eV | 119 | one point | -1 | −878.10619 | 1.738 1.810 2.858 2.915 |
| VASP | supercell | pbesol | 300 eV | 119 | one point | +1 | −881.61689 | 1.613 1.661 1.713 2.849 |
| VASP | supercell | pbesol | 300 eV | 119 | one point | +1 | −881.61610 | 1.594 1.660 1.713 2.850 |
| VASP | supercell | pbesol | 300 eV | 119 | one point | +1 | −881.62379 | 1.578 1.635 1.717 2.882 |
| VASP | supercell | pbesol | 300 eV | 119 | one point |  | −879.89406 | 1.669 1.717 2.862 2.928; 1.621 1.711 1.766 2.869 |
| VASP | supercell | pbesol | 300 eV | 119 | one point |  | −879.89706 | 1.674 1.723 2.861 2.926; 1.634 1.716 1.773 2.868 |
| VASP | supercell | r2scan+rvv10 | 420 eV | 120 | one point |  | −1959.75114 | 1.474 1.516 2.864 2.882 |
| VASP | supercell | r2scan+rvv10 | 420 eV | 119 | one point | -1 | −1936.62584 | 1.336 1.413 2.661 2.723 |
| VASP | supercell distorted for a carrier | pbesol | 300 eV | 119 | one point | -1 | −878.07256 | 1.760 1.885 2.853 2.906 |
| VASP | supercell distorted for a carrier | pbesol | 300 eV | 119 | one point | -1 | −878.07180 | 1.759 1.881 2.853 2.905 |
| VASP | supercell distorted for a carrier | pbesol | 300 eV | 119 | one point | -1 | −878.07593 | 1.759 1.880 2.854 2.908 |
| VASP | supercell distorted for a carrier | pbesol | 300 eV | 119 | one point | -1 | −878.05742 | 1.774 1.881 2.854 2.907 |
| VASP | supercell distorted for a carrier | r2scan+rvv10 | 420 eV | 119 | one point | -1 | −1936.55022 | 1.341 1.581 2.660 2.711 |
| VASP | supercell | pbesol | 300 eV | 119 | one point | -1 | −878.10754 | 1.743 1.821 2.864 2.918 |
| VASP | supercell | hse06 | 420 eV | 119 | one point | -1 | −1034.97339 | 1.004 1.095 3.034 3.116 |
| VASP | supercell | hse06 | 420 eV | 120 | one point |  | −1039.69246 | 1.157 1.183 3.248 3.266 |
| VASP | supercell | hse06 | 420 eV | 119 | one point |  | −1036.13071 | 0.872 1.090 3.051 3.130; 0.859 1.115 1.310 3.069 |
